# Thermal expansion and heat capacity: Mg3TeI10, polymorph S9

The nominal charges in Mg3TeI10 are Mg +2, Te +4 and I -1.

Thermal expansion and heat capacity of polymorph S9, from harmonic phonons in the learned potential
| At 300 K | Value | Error bar | The bar covers |
| --- | --- | --- | --- |
| Volume expansion, first order (10⁻⁶/K) | 82.6 | ±1.4 | supercell, mesh and strain; the two theories |
| Volume expansion, quasi-harmonic over volume (10⁻⁶/K) | 83.1 | ±4.7 | the two theories; the fit's range |
| Grüneisen parameter, αBV/Cv | 1.11 | ±0.02 | supercell, mesh and strain; the two theories |
| Cp (J/(K mol of atoms)) | 24.93 | ±0.02 | supercell, mesh and strain; the expansion's bar |
| Vibrational entropy (J/(K mol of atoms)) | 47.07 | ±0.05 | supercell, mesh and strain |
| Static bulk modulus (GPa) | 15.0 | ±0.1 | supercell, mesh and strain |
| Bulk modulus, quasi-harmonic over volume (GPa) | 13.1 | ±0.3 | the fit's range |
| Cp (J/(g K)) | 0.238 | ±0.001 | supercell, mesh and strain; the expansion's bar |
| Debye temperature of the hot limit, from the mean square frequency (K) | 229 | not calculated | nothing |

Linear expansion of S9 at 300 K, to first order (10⁻⁶/K)
| Run | Along a | Along b | Along c | Least principal value | Middle | Greatest |
| --- | --- | --- | --- | --- | --- | --- |
| Main | 23.3 | 24.0 | 34.1 | 23.3 | 24.0 | 35.3 |
| Repeated with other settings | 23.6 | 23.6 | 35.4 | 23.5 | 23.6 | 36.7 |

Against temperature
| T (K) | Volume expansion, first order (10⁻⁶/K) | Volume expansion, quasi-harmonic over volume (10⁻⁶/K) | Cp, first order (J/(g K)) | Bulk modulus, quasi-harmonic over volume (GPa) |
| --- | --- | --- | --- | --- |
| 100 | 72.8 | 72.8 | 0.193 | 14.2 |
| 200 | 80.7 | 81.1 | 0.227 | 13.6 |
| 300 | 82.6 | 83.1 | 0.238 | 13.1 |
| 400 | 83.3 | 83.4 | 0.243 | 12.5 |
| 600 | 83.8 | none | 0.250 | none |

Sources of the error bar on the first-order volume expansion of S9, added in quadrature
| Source | Arithmetic | Change (10⁻⁶/K) |
| --- | --- | --- |
| supercell, mesh and strain | 83.90 − 82.58 | 1.32 |
| the two theories | 83.09 − 82.58 | 0.51 |

Limits and warnings
No bar covers anharmonicity beyond the quasi-harmonic level or the functional's error.
With the force constants interpolated between the supercell's own wave vectors, S9 has imaginary modes down to 0.19i THz, which are left out of any sum that meets them. At q = (0, 0, 1/2) in the conventional cell's reciprocal axes, interpolation gives 0.19i THz, and a supercell that holds that wave vector gives 0.33 THz. So that mode is an artefact of the interpolation.
In S9 42% of the rms force at 600 K isn't harmonic, so its values at that temperature and above are rough.
No separate long-range electric term is added to the phonons, so the splitting of longitudinal from transverse optical modes is missing at Γ and rough near it.
Values above room temperature assume that the phase survives.

Wall time and hardware
The relaxation and the phonons at rest, under strain and at each volume, with their tests, in the learned potential, for S9 (28 atoms in the cell): 7 s on one H100 and 20 CPU cores, both shared with up to five other calculations.


The route over volume fits a parabola to the phonons' free energy and entropy. On the same volumes, other polynomials give:
| T (K) | Fit | Volume expansion (10⁻⁶/K) | Bulk modulus (GPa) |
| --- | --- | --- | --- |
| 300 | Parabola, as above | 83.1 | 13.1 |
| 300 | Cubic | 78.9 | 13.8 |
| 300 | Quartic | 79.5 | 13.9 |
So these quasi-harmonic values hang on the fit's order, which no bar covers. The higher orders also follow the noise more, so they
  don't replace the parabola's.